# A search for the first reaction for F1-1: BaReMo5

Its self-consistent runs, the preliminary ones and those for corrections included. Energies and band edges depend on the cutoff and k-points, and different programs and functionals share no zero
| Program | Functional | Cutoff (eV) | Cell | Å³/atom | k-points | Energy (eV) | Pressure (GPa) | Largest force (eV/Å) |
| --- | --- | --- | --- | --- | --- | --- | --- | --- |
| VASP | r2scan+rvv10 (spin) | 500 | Re24Mo5 | 15.180 | 4 | −1426.47902 |  | 0.2404 |
| VASP | r2scan+rvv10 | 600 | Re24Mo5 | 15.059 | 4 | −1426.83970 | 0.002 | 0.0057 |
| VASP | r2scan+rvv10 (spin) | 500 | Re24Mo5 | 15.059 | 8 | −1426.44969 |  | 0.0378 |
| VASP | r2scan+rvv10 | 500 | Re24Mo5 | 15.059 | 8 | −1426.44972 |  | 0.0390 |
| VASP | r2scan+rvv10 | 600 | Re24Mo5 | 15.059 | 10 | −1426.73277 | −0.006 | 0.0755 |
| VASP | r2scan+rvv10 (spin) | 500 | Ti6N5 | 10.284 | 15 | −155.50744 |  | 0.3874 |
| VASP | r2scan+rvv10 | 600 | Ti6N5 | 10.252 | 27 | −155.59909 | 0.053 | 0.0092 |
| VASP | r2scan+rvv10 (spin) | 500 | Ti6N5 | 10.252 | 68 | −155.51173 |  | 0.1010 |
| VASP | r2scan+rvv10 | 500 | Ti6N5 | 10.252 | 68 | −155.51173 |  | 0.1013 |
| VASP | r2scan+rvv10 | 600 | Ti6N5 | 10.252 | 150 | −155.59215 | 0.048 | 0.0647 |
| VASP | r2scan+rvv10 (spin) | 500 | Ti10N11 | 9.830 | 19 | −289.10366 |  | 0.3773 |
| VASP | r2scan+rvv10 | 600 | Ti10N11 | 9.714 | 23 | −289.28866 | 0.072 | 0.0089 |
| VASP | r2scan+rvv10 (spin) | 500 | Ti10N11 | 9.714 | 62 | −289.14088 |  | 0.0609 |
| VASP | r2scan+rvv10 | 500 | Ti10N11 | 9.714 | 62 | −289.14087 |  | 0.0609 |
| VASP | r2scan+rvv10 | 600 | Ti10N11 | 9.714 | 122 | −289.24533 | 0.062 | 0.0514 |
| VASP | r2scan+rvv10 (spin) | 500 | Ti1N1 | 9.537 | 16 | −27.94868 |  | 0.0000 |
| VASP | r2scan+rvv10 | 600 | Ti1N1 | 9.415 | 47 | −27.94962 | 0.176 | 0.0000 |
| VASP | r2scan+rvv10 (spin) | 500 | Ti1N1 | 9.415 | 84 | −27.94027 |  | 0.0000 |
| VASP | r2scan+rvv10 | 500 | Ti1N1 | 9.415 | 84 | −27.94027 |  | 0.0000 |
| VASP | r2scan+rvv10 | 600 | Ti1N1 | 9.415 | 195 | −27.94823 | 0.200 | 0.0000 |
| VASP | r2scan+rvv10 (spin) | 500 | Ti22N22 | 10.895 | 8 | −610.70072 |  | 0.5110 |
| VASP | r2scan+rvv10 (spin) | 600 | Ti22N22 | 10.718 | 8 | −611.06286 | 0.037 | 0.0250 |
| VASP | r2scan+rvv10 | 500 | Ti22N22 | 10.718 | 16 | −610.80891 |  | 0.2035 |
| VASP | r2scan+rvv10 (spin) | 500 | Ti22N22 | 10.718 | 16 | −610.87829 |  | 0.2130 |
| VASP | r2scan+rvv10 (spin) | 500 | Ti22N22 | 10.716 | 21 | −610.72226 |  | 0.2491 |
| VASP | r2scan+rvv10 (spin) | 500 | Ti22N22 | 10.718 | 10 | −610.78991 |  | 0.1982 |
| VASP | r2scan+rvv10 (spin) | 500 | Ti22N22 | 10.718 | 10 | −610.86958 |  | 0.2079 |
| VASP | r2scan+rvv10 (spin) | 500 | Ti22N22 | 10.716 | 21 | −610.58186 |  | 0.2512 |
| VASP | r2scan+rvv10 (spin) | 500 | Ti22N22 | 10.716 | 21 | −610.66918 |  | 0.2721 |
| VASP | r2scan+rvv10 (spin) | 600 | Ti22N22 | 10.719 | 16 | −611.06107 | 0.057 | 0.0200 |
| VASP | r2scan+rvv10 (spin) | 600 | Ti22N22 | 10.718 | 21 | −611.18519 | −0.041 | 0.1901 |
| VASP | r2scan+rvv10 (spin) | 600 | Ti22N22 | 10.719 | 49 | −611.18548 | −0.051 | 0.1888 |
| VASP | r2scan+rvv10 (spin) | 500 | Ti2N2 | 9.446 | 24 | −55.34690 |  | 0.0000 |
| VASP | r2scan+rvv10 (spin) | 600 | Ti2N2 | 9.415 | 30 | −55.41878 | −0.027 | 0.0000 |
| VASP | r2scan+rvv10 (spin) | 500 | Ti2N2 | 9.415 | 64 | −55.38485 |  | 0.0000 |
| VASP | r2scan+rvv10 | 500 | Ti2N2 | 9.415 | 64 | −55.38485 |  | 0.0000 |
| VASP | r2scan+rvv10 | 600 | Ti2N2 | 9.415 | 222 | −55.41405 | 0.011 | 0.0000 |
| VASP | r2scan+rvv10 (spin) | 500 | Ba2Ti2N4 | 15.989 | 12 | −133.18015 |  | 0.2108 |
| VASP | r2scan+rvv10 | 600 | Ba2Ti2N4 | 15.802 | 9 | −133.22006 | 0.035 | 0.0187 |
| VASP | r2scan+rvv10 | 600 | Ba2Ti2N4 | 15.799 | 12 | −133.22478 | 0.004 | 0.0083 |
| VASP | r2scan+rvv10 (spin) | 500 | Ba2Ti2N4 | 15.799 | 12 | −133.19502 |  | 0.0109 |
| VASP | r2scan+rvv10 | 500 | Ba2Ti2N4 | 15.799 | 12 | −133.19501 |  | 0.0093 |
| VASP | r2scan+rvv10 | 600 | Ba2Ti2N4 | 15.799 | 30 | −133.22839 | −0.010 | 0.0137 |
